# A search for the first reaction for S11: Sc5Sb2H21

Its self-consistent runs, the preliminary ones and those for corrections included. Energies and band edges depend on the cutoff and k-points, and different programs and functionals share no zero
| Program | Functional | Cutoff (eV) | Cell | Å³/atom | k-points | Energy (eV) | Pressure (GPa) | Largest force (eV/Å) |
| --- | --- | --- | --- | --- | --- | --- | --- | --- |
| VASP | r2scan+rvv10 (spin) | 500 | H2 | 11.780 | 30 | −6.81535 |  | 0.0908 |
| VASP | r2scan+rvv10 | 600 | H2 | 12.342 | 18 | −6.82594 | −0.005 | 0.0026 |
| VASP | r2scan+rvv10 | 600 | H2 | 92.855 | 18 | −6.81724 | 0.263 | 0.1969 |
| VASP | r2scan+rvv10 | 600 | H2 | 10.024 | 6 | −6.82727 | 0.051 | 0.0309 |
| VASP | r2scan+rvv10 | 600 | H2 | 13.000 | 22 | −6.82578 | −0.004 | 0.0021 |
| VASP | r2scan+rvv10 | 600 | H2 | 12.381 | 18 | −6.82589 | 0.002 | 0.0013 |
| VASP | r2scan+rvv10 | 600 | H2 | 12.381 | 75 | −6.82587 | −0.187 | 0.0012 |
| VASP | r2scan+rvv10 (spin) | 500 | Sc6H18 | 7.452 | 7 | −157.78281 |  | 0.0517 |
| VASP | r2scan+rvv10 | 600 | Sc6H18 | 7.340 | 7 | −157.91854 | −0.008 | 0.0097 |
| VASP | r2scan+rvv10 | 600 | Sc6H18 | 7.340 | 24 | −157.90860 | −0.092 | 0.0349 |
| VASP | r2scan+rvv10 | 600 | Sc6H18 | 7.340 | 42 | −157.91564 | −0.067 | 0.0222 |
| VASP | r2scan+rvv10 | 600 | O1H2 | 650.000 | 1 | −15.06425 | −0.002 | 0.0013 |
| VASP | r2scan+rvv10 | 600 | O1H2 | 650.000 | 1 | −15.06427 | −0.002 | 0.0012 |
| VASP | r2scan+rvv10 (spin) | 500 | H24O12 | 7.553 | 6 | −189.25167 |  | 0.1471 |
| VASP | r2scan+rvv10 | 600 | H24O12 | 7.623 | 6 | −189.36404 | 0.038 | 0.0119 |
| VASP | r2scan+rvv10 | 600 | H24O12 | 7.623 | 16 | −189.36406 | −0.232 | 0.0119 |
| VASP | r2scan+rvv10 (spin) | 500 | H24O12 | 7.799 | 6 | −189.14530 |  | 0.1302 |
| VASP | r2scan+rvv10 | 600 | H24O12 | 7.701 | 6 | −189.29033 | 0.054 | 0.0072 |
| VASP | r2scan+rvv10 | 600 | H24O12 | 7.701 | 18 | −189.29000 | −0.189 | 0.0077 |
| VASP | r2scan+rvv10 (spin) | 500 | H8O4 | 6.227 | 12 | −63.04217 |  | 0.1829 |
| VASP | r2scan+rvv10 | 600 | H8O4 | 6.064 | 12 | −63.09340 | 0.126 | 0.0226 |
| VASP | r2scan+rvv10 | 600 | H8O4 | 6.064 | 40 | −63.09294 | −0.169 | 0.0225 |
| VASP | r2scan+rvv10 (spin) | 500 | Sc16O24 | 11.878 | 4 | −512.31870 |  | 0.0277 |
| VASP | r2scan+rvv10 | 600 | Sc16O24 | 11.799 | 3 | −512.43558 | 0.030 | 0.0024 |
| VASP | r2scan+rvv10 | 600 | Sc16O24 | 11.799 | 8 | −512.43739 | 0.024 | 0.0014 |
| VASP | r2scan+rvv10 (spin) | 500 | Sc6H18 | 7.458 | 8 | −157.75740 |  | 0.0726 |
| VASP | r2scan+rvv10 | 600 | Sc6H18 | 7.334 | 8 | −157.90394 | 0.070 | 0.0066 |
| VASP | r2scan+rvv10 | 600 | Sc6H18 | 7.334 | 28 | −157.92438 | −0.020 | 0.0293 |
| VASP | r2scan+rvv10 | 600 | Sc6H18 | 7.334 | 15 | −157.91675 | 0.012 | 0.0201 |
| VASP | r2scan+rvv10 | 600 | Sc6H18 | 7.334 | 32 | −157.92174 | 0.005 | 0.0222 |
| VASP | r2scan+rvv10 (spin) | 500 | Sc2H4Sb1 | 11.142 | 10 | −70.84069 |  | 0.0786 |
| VASP | r2scan+rvv10 | 600 | Sc2H4Sb1 | 11.063 | 14 | −70.86997 | 0.103 | 0.0311 |
| VASP | r2scan+rvv10 | 600 | Sc2H4Sb1 | 11.063 | 80 | −70.83976 | 0.179 | 0.0245 |
